# A search for the first reaction for S1: GdTlSnS4

Its self-consistent runs, the preliminary ones and those for corrections included. Energies and band edges depend on the cutoff and k-points, and different programs and functionals share no zero
| Program | Functional | Cutoff (eV) | Cell | Å³/atom | k-points | Energy (eV) | Pressure (GPa) | Largest force (eV/Å) |
| --- | --- | --- | --- | --- | --- | --- | --- | --- |
| VASP | r2scan+rvv10 (spin) | 500 | Sn1S2 | 24.405 | 12 | −41.48978 |  | 0.0023 |
| VASP | r2scan+rvv10 | 600 | Sn1S2 | 23.222 | 12 | −41.50571 | −0.036 | 0.0010 |
| VASP | r2scan+rvv10 | 600 | Sn1S2 | 23.222 | 40 | −41.52366 | −0.042 | 0.0206 |
| VASP | r2scan+rvv10 (spin) | 500 | Gd1Tl1S2 | 26.816 | 8 | −115.31315 |  | 0.0099 |
| VASP | r2scan+rvv10 (spin) | 600 | Gd1Tl1S2 | 26.364 | 8 | −115.31267 | 0.009 | 0.0003 |
| VASP | r2scan+rvv10 (spin) | 500 | Gd2Tl2S4 | 26.364 | 13 | −230.63573 |  | 0.0075 |
| VASP | r2scan+rvv10 (spin) | 500 | Gd1Tl1S2 | 26.364 | 10 | −115.31484 |  | 0.0019 |
| VASP | r2scan+rvv10 (spin) | 500 | Gd1Tl1S2 | 26.364 | 8 | −115.31919 |  | 0.0108 |
| VASP | r2scan+rvv10 (spin) | 500 | Gd2Tl2S4 | 26.364 | 5 | −230.63756 |  | 0.0075 |
| VASP | r2scan+rvv10 (spin) | 500 | Gd1Tl1S2 | 26.364 | 10 | −115.31837 |  | 0.0066 |
| VASP | r2scan+rvv10 (spin) | 500 | Gd2Tl2S4 | 26.364 | 21 | −230.63597 |  | 0.0062 |
| VASP | r2scan+rvv10 (spin) | 500 | Gd1Tl1S2 | 26.364 | 20 | −115.31458 |  | 0.0015 |
| VASP | r2scan+rvv10 (spin) | 600 | Gd1Tl1S2 | 26.364 | 32 | −115.33182 | −0.057 | 0.0052 |
| VASP | r2scan+rvv10 (spin) | 500 | Ca10F5 | 28.522 | 6 | −161.09037 |  | 0.1512 |
| VASP | r2scan+rvv10 (spin) | 600 | Ca10F5 | 28.144 | 13 | −161.16097 | 0.003 | 0.0221 |
| VASP | r2scan+rvv10 | 500 | Ca10F5 | 28.144 | 21 | −160.84773 |  | 0.0889 |
| VASP | r2scan+rvv10 (spin) | 500 | Ca10F5 | 28.144 | 21 | −161.13123 |  | 0.0375 |
| VASP | r2scan+rvv10 (spin) | 600 | Ca10F5 | 28.144 | 36 | −161.15313 | −0.015 | 0.0385 |
| VASP | r2scan+rvv10 (spin) | 500 | Ca2F6 | 11.819 | 18 | −65.28829 |  | 0.0969 |
| VASP | r2scan+rvv10 (spin) | 600 | Ca2F6 | 11.754 | 32 | −65.27925 | −0.020 | 0.0066 |
| VASP | r2scan+rvv10 | 500 | Ca2F6 | 11.754 | 48 | −65.31796 |  | 0.0133 |
| VASP | r2scan+rvv10 (spin) | 500 | Ca2F6 | 11.754 | 48 | −65.28390 |  | 0.0110 |
| VASP | r2scan+rvv10 (spin) | 500 | Ca2F6 | 11.754 | 48 | −65.28541 |  | 0.0081 |
| VASP | r2scan+rvv10 (spin) | 500 | Ca2F6 | 11.754 | 48 | −65.31796 |  | 0.0141 |
| VASP | r2scan+rvv10 (spin) | 500 | Ca4F12 | 11.754 | 42 | −130.63603 |  | 0.0121 |
| VASP | r2scan+rvv10 (spin) | 500 | Ca2F6 | 11.754 | 53 | −65.28646 |  | 0.0108 |
| VASP | r2scan+rvv10 (spin) | 500 | Ca4F12 | 11.754 | 28 | −130.64431 |  | 0.0169 |
| VASP | r2scan+rvv10 | 600 | Ca2F6 | 11.754 | 138 | −65.28955 | −0.586 | 0.0094 |
| VASP | r2scan+rvv10 (spin) | 500 | Ca1F2 | 13.533 | 10 | −30.16720 |  | 0.0000 |
| VASP | r2scan+rvv10 | 600 | Ca1F2 | 13.219 | 8 | −30.17696 | 0.033 | 0.0000 |
| VASP | r2scan+rvv10 | 600 | Ca1F2 | 13.219 | 29 | −30.17707 | 0.015 | 0.0000 |
| VASP | r2scan+rvv10 (spin) | 500 | Ca4F8 | 12.305 | 12 | −120.42224 |  | 0.0464 |
| VASP | r2scan+rvv10 | 600 | Ca4F8 | 12.062 | 10 | −120.42164 | −0.067 | 0.0078 |
| VASP | r2scan+rvv10 | 600 | Ca4F8 | 12.062 | 36 | −120.42181 | −0.007 | 0.0057 |
| VASP | r2scan+rvv10 (spin) | 500 | Ca2F4 | 15.940 | 12 | −59.77253 |  | 0.0643 |
| VASP | r2scan+rvv10 | 600 | Ca2F4 | 15.615 | 9 | −59.76114 | 0.025 | 0.0021 |
| VASP | r2scan+rvv10 | 600 | Ca2F4 | 15.615 | 33 | −59.76117 | −0.000 | 0.0021 |
| VASP | r2scan+rvv10 (spin) | 500 | Ca1S1 | 23.207 | 10 | −24.48434 |  | 0.0000 |
| VASP | r2scan+rvv10 | 600 | Ca1S1 | 22.828 | 8 | −24.48378 | −0.006 | 0.0000 |
| VASP | r2scan+rvv10 | 600 | Ca1S1 | 22.828 | 22 | −24.49353 | −0.056 | 0.0000 |
| VASP | r2scan+rvv10 (spin) | 500 | Gd2S2F2 | 16.785 | 12 | −121.99125 |  | 0.0689 |
| VASP | r2scan+rvv10 (spin) | 600 | Gd2S2F2 | 16.625 | 9 | −122.00303 | 0.034 | 0.0024 |
| VASP | r2scan+rvv10 (spin) | 500 | Gd2S2F2 | 16.625 | 12 | −121.99159 |  | 0.0097 |
| VASP | r2scan+rvv10 (spin) | 500 | Gd2S2F2 | 16.625 | 12 | −121.99549 |  | 0.0135 |
| VASP | r2scan+rvv10 (spin) | 500 | Gd4S4F4 | 16.625 | 11 | −243.99397 |  | 0.0076 |
| VASP | r2scan+rvv10 (spin) | 500 | Gd2S2F2 | 16.625 | 15 | −121.99653 |  | 0.0136 |
| VASP | r2scan+rvv10 (spin) | 500 | Gd4S4F4 | 16.625 | 9 | −243.98826 |  | 0.0068 |
| VASP | r2scan+rvv10 (spin) | 500 | Gd4S4F4 | 16.625 | 16 | −243.99896 |  | 0.0056 |
| VASP | r2scan+rvv10 (spin) | 600 | Gd2S2F2 | 16.625 | 30 | −122.01267 | 0.008 | 0.0112 |
| VASP | r2scan+rvv10 (spin) | 500 | Tl8Sn4S12 | 26.980 | 5 | −624.44091 |  | 0.1107 |
| VASP | r2scan+rvv10 | 600 | Tl8Sn4S12 | 26.089 | 4 | −624.52398 | 0.062 | 0.0196 |
| VASP | r2scan+rvv10 | 600 | Tl8Sn4S12 | 26.089 | 15 | −624.54278 | 0.093 | 0.0226 |
| VASP | r2scan+rvv10 (spin) | 500 | Tl4Sn4S10 | 26.769 | 6 | −395.08834 |  | 0.0662 |
| VASP | r2scan+rvv10 | 600 | Tl4Sn4S10 | 25.999 | 4 | −395.17117 | 0.018 | 0.0097 |
| VASP | r2scan+rvv10 | 600 | Tl4Sn4S10 | 25.999 | 16 | −395.15770 | 0.082 | 0.0252 |
